# Band alignment by G₀W₀ for S4: NaZn2AsSe

Its self-consistent runs, the preliminary ones and those for corrections included. Energies and band edges depend on the cutoff and k-points, and different programs and functionals share no zero. A gap that is reported also takes in k-points off these meshes
| Program | Functional | Cutoff (eV) | Cell | Å³/atom | k-points | Energy (eV) | Band edges on its mesh (eV) | Pressure (GPa) | Largest force (eV/Å) |
| --- | --- | --- | --- | --- | --- | --- | --- | --- | --- |
| Our DFT code | r2scan+rvv10 | 500 | Na2Zn4As2Se2 | 21.062 | 14 | −36961.69300 | 7.4304 8.3139 | −0.041 | 0.0404 |
| Our DFT code | r2scan+rvv10 | 500 | Na2Zn4As2Se2 | 21.062 | 27 | −36961.71944 | 7.4264 8.3129 | −0.042 | 0.0447 |
| Our DFT code | r2scan+rvv10 | 500 | Na2Zn4As2Se2 | 21.062 | 19 | −36961.71911 | 7.4266 8.3129 |  |  |
| Our DFT code | r2scan+rvv10 | 500 | Zn16Se8As8Na8 | 43.953 | 8 | −147843.15540 | 1.4038 2.6116 | −0.187 | 0.0122 |
| Our DFT code | r2scan+rvv10 | 500 | Zn16Se8As8Na8 | 43.953 | 8 | −147843.17963 | 1.4027 2.6109 | −0.188 | 0.0120 |
| Our DFT code | r2scan+rvv10 | 500 | Na2Zn4As2Se2 | 21.062 | 78 | −36961.71565 | 7.4273 8.3130 | −0.044 | 0.0439 |
| Our DFT code | r2scan+rvv10 | 500 | Zn24Na12As12Se12 | 40.593 | 8 | −221762.68030 |  | −0.402 | 1.3041 |
| Our DFT code | r2scan+rvv10 | 500 | Na2Zn4As2Se2 | 21.062 | 86 | −36961.71588 | 7.4272 8.3130 | −0.043 | 0.0440 |
| Our DFT code | r2scan+rvv10 | 500 | Zn24Na12As12Se12 | 40.593 | 22 | −221762.70473 |  | −0.402 | 1.3003 |
| Our DFT code | r2scan+rvv10 | 500 | Na2Zn4As2Se2 | 21.062 | 484 | −36961.71955 |  | −0.042 | 0.0447 |
| Our DFT code | r2scan+rvv10 | 500 | Na4As4Zn8Se4 | 42.648 | 12 | −73921.26977 | 2.6176 3.2720 | 0.048 | 0.0194 |
| Our DFT code | r2scan+rvv10 | 500 | Na4As4Zn8Se4 | 42.648 | 12 | −73921.28065 | 2.6166 3.2717 | 0.048 | 0.0190 |
| Our DFT code | r2scan+rvv10 | 500 | Na4Zn8As4Se4 | 21.062 | 28 | −73923.42836 | 7.4276 8.3130 | −0.047 | 0.0436 |
| Our DFT code | r2scan+rvv10 | 500 | Zn24Se12As12Na12 | 36.323 | 8 | −221766.55062 | 2.5905 3.7107 | −0.145 | 0.2004 |
| Our DFT code | r2scan+rvv10 | 500 | Zn24Se12As12Na12 | 36.323 | 8 | −221766.58542 | 2.5895 3.7099 | −0.146 | 0.2012 |
| Our DFT code | r2scan+rvv10 | 500 | Na2Zn4As2Se2 | 21.062 | 16 | −36961.70912 | 7.4284 8.3133 | −0.045 | 0.0425 |
| VASP | r2scan+rvv10 | 600 | Na2Zn4As2Se2 | 21.062 | 19 | −104.30526 |  | −0.015 | 0.0384 |

Further known sources of error: the limited number of empty bands.
